# Thermal expansion and heat capacity: Sr2HSN, polymorph S2

The nominal charges in Sr2HSN are Sr +2, H +1, S -2 and N -3.

Thermal expansion and heat capacity of polymorph S2, from harmonic phonons in the learned potential
| At 300 K | Value | Error bar | The bar covers |
| --- | --- | --- | --- |
| Volume expansion, first order (10⁻⁶/K) | 38.1 | ±3.4 | supercell, mesh and strain; the two theories; the overall force ratio to DFT |
| Volume expansion, quasi-harmonic over volume (10⁻⁶/K) | 41.4 | ±3.4 | the two theories; the fit's range; the overall force ratio to DFT |
| Grüneisen parameter, αBV/Cv | 1.22 | ±0.11 | supercell, mesh and strain; the two theories; the overall force ratio to DFT |
| Cp (J/(K mol of atoms)) | 20.42 | ±0.05 | supercell, mesh and strain; the expansion's bar |
| Vibrational entropy (J/(K mol of atoms)) | 25.76 | ±0.12 | supercell, mesh and strain; the overall force ratio to DFT |
| Static bulk modulus (GPa) | 56.1 | ±0.6 | supercell, mesh and strain; the overall force ratio to DFT |
| Bulk modulus, quasi-harmonic over volume (GPa) | 52.1 | ±0.5 | the fit's range; the overall force ratio to DFT |
| Cp (J/(g K)) | 0.459 | ±0.001 | supercell, mesh and strain; the expansion's bar |
| Debye temperature of the hot limit, from the mean square frequency (K) | 1662 | not calculated | nothing |

Linear expansion of S2 at 300 K, to first order (10⁻⁶/K)
| Run | Along a | Along b | Along c | Least principal value | Middle | Greatest |
| --- | --- | --- | --- | --- | --- | --- |
| Main | 14.1 | 15.5 | 8.4 | 8.4 | 14.1 | 15.5 |
| Repeated with other settings | 14.5 | 15.4 | 8.1 | 8.1 | 14.5 | 15.4 |

Against temperature
| T (K) | Volume expansion, first order (10⁻⁶/K) | Volume expansion, quasi-harmonic over volume (10⁻⁶/K) | Cp, first order (J/(g K)) | Bulk modulus, quasi-harmonic over volume (GPa) |
| --- | --- | --- | --- | --- |
| 100 | 21.3 | 22.4 | 0.260 | 54.4 |
| 200 | 33.4 | 35.6 | 0.400 | 53.3 |
| 300 | 38.1 | 41.4 | 0.459 | 52.1 |
| 400 | 40.2 | 45.0 | 0.490 | 50.8 |
| 600 | 42.1 | 49.9 | 0.520 | 48.1 |
| 900 | 43.0 | 56.4 | 0.545 | 43.9 |

Sources of the error bar on the first-order volume expansion of S2, added in quadrature
| Source | Arithmetic | Change (10⁻⁶/K) |
| --- | --- | --- |
| supercell, mesh and strain | 38.02 − 38.05 | −0.03 |
| the two theories | 41.44 − 38.05 | 3.39 |
| the overall force ratio to DFT | 38.05 × (1.01²/1.01 − 1) | 0.38 |

Limits and warnings
No bar covers anharmonicity beyond the quasi-harmonic level or the functional's error. The test against DFT enters only as overall ratios of the forces in a fixed cell, and strains nothing, so the potential's error can be far over these bars, most of all in the bulk modulus.
In S2 52% of the rms force at 100 K isn't harmonic, so its values at that temperature and above are rough.
No separate long-range electric term is added to the phonons, so the splitting of longitudinal from transverse optical modes is missing at Γ and rough near it.
Values above room temperature assume that the phase survives.

Wall time and hardware
The relaxation and the phonons at rest, under strain and at each volume, with their tests, in the learned potential, for S2 (30 atoms in the cell): 18 s on one H100 and 20 CPU cores, both shared with up to five other calculations.
